# Powder patterns and thermal motion: YbVPSe2NO13, polymorph S15

DFT here is VASP in r²SCAN+rVV10.

The nominal charges in YbVPSe2NO13 are Yb +3, V +5, P +5, Se +4, N +5 and O -2.

Conventional cell of polymorph S15 at 300 K, from DFT's static cell and the learned potential's expansion by zero-point and thermal motion together
| Space group | a (Å) | b | c | α (°) | β | γ |
| --- | --- | --- | --- | --- | --- | --- |
| P1 | 5.149 | 7.061 | 7.111 | 83.6 | 76.7 | 68.7 |

Its highest X-ray peaks from 2θ = 3.1° to 70°, simulated for a wavelength of 1.5406 Å and lines 0.12° wide, each given by the reflection that adds the most at its top, and how far the learned potential's own cell would shift that
| h k l | d (Å) | 2θ (°) | Peak's height (highest = 100) | Shift in 2θ (°) |
| --- | --- | --- | --- | --- |
| 0 0 1 | 6.917 | 12.79 | 65 | −0.02 |
| 1 0 0 | 4.697 | 18.88 | 100 | 0.05 |
| 1 1 0 | 4.669 | 18.99 | 93 | −0.08 |
| 0 0 2 | 3.459 | 25.74 | 71 | −0.05 |
| 1 2 0 | 3.285 | 27.12 | 98 | −0.09 |
| 1 0 2 | 3.105 | 28.73 | 84 | 0.01 |

Mean square displacements in S15 at 300 K, in the learned potential (Å²)
| N | O | P | V | Se | Yb |
| --- | --- | --- | --- | --- | --- |
| 0.0117 | 0.0128 | 0.0075 | 0.0072 | 0.0079 | 0.0114 |

Limits and warnings
Texture, absorption, anomalous scattering and diffuse scattering are left out.
The neutron pattern is the nuclei's alone, with no magnetic lines.
With the force constants interpolated between the supercell's own wave vectors, S15 has imaginary modes down to 0.17i THz, which are left out of any sum that meets them. At q = (0, −1/11, 1/11) in the conventional cell's reciprocal axes, interpolation gives 0.17i THz, and a supercell that holds that wave vector gives 0.28 THz. So that mode is an artefact of the interpolation.
For Yb in S15 59% of the rms force isn't harmonic at 300 K, so that element's motion is rough from there.
No separate long-range electric term is added to the phonons, so the splitting of longitudinal from transverse optical modes is missing at Γ and rough near it.
